# A comparison of magnetic orders under pressure for S2: Sr3V5F26

Its self-consistent runs. A gap that is reported also takes in k-points off these meshes
| Program | Functional | Cutoff (eV) | Cell | Å³/atom | k-points | Energy (eV) | Band edges on its mesh (eV) | Pressure (GPa) | Largest force (eV/Å) |
| --- | --- | --- | --- | --- | --- | --- | --- | --- | --- |
| Our DFT code | r2scan+rvv10 (spin) | 500 | Sr3V5F26 | 13.447 | 50 | −46328.81734 | 4.3536 4.9018 | 0.056 | 0.0022 |
| Our DFT code | r2scan+rvv10 (spin) | 500 | Sr3V5F26 | 13.582 | 50 | −46328.81055 | 4.2445 4.7953 | −0.279 | 0.0020 |
| Our DFT code | r2scan+rvv10 (spin) | 500 | Sr3V5F26 | 13.582 | 50 | −46328.80672 | 4.2471 4.7925 | −0.434 | 0.0005 |
| Our DFT code | r2scan+rvv10 (spin) | 500 | Sr3V5F26 | 13.582 | 50 | −46328.80827 | 4.2324 4.7969 | −0.401 | 0.0016 |
| Our DFT code | r2scan+rvv10 (spin) | 500 | Sr3V5F26 | 13.447 | 50 | −46328.81012 | 4.3380 4.9084 | 0.009 | 0.0008 |
| Our DFT code | r2scan+rvv10 (spin) | 500 | Sr3V5F26 | 13.447 | 50 | −46328.81250 | 4.3598 4.8890 | 0.131 | 0.0018 |
| Our DFT code | r2scan+rvv10 (spin) | 500 | Sr3V5F26 | 13.447 | 50 | −46328.81037 | 4.3631 4.8965 | 0.059 | 0.0018 |
| Our DFT code | r2scan+rvv10 (spin) | 500 | Sr3V5F26 | 13.180 | 50 | −46328.79238 | 4.5800 5.1264 | 0.878 | 0.0011 |
| Our DFT code | r2scan+rvv10 (spin) | 500 | Sr3V5F26 | 13.718 | 50 | −46328.79864 | 4.1381 4.6805 | −0.657 | 0.0009 |
| Our DFT code | r2scan+rvv10 (spin) | 500 | Sr3V5F26 | 13.180 | 50 | −46328.79243 | 4.5805 5.1261 | 0.877 | 0.0010 |
| Our DFT code | r2scan+rvv10 (spin) | 500 | Sr3V5F26 | 13.718 | 50 | −46328.79861 | 4.1377 4.6808 | −0.657 | 0.0012 |
| Our DFT code | r2scan+rvv10 (spin) | 500 | Sr3V5F26 | 13.180 | 50 | −46328.78713 | 4.6181 5.1222 | 0.889 | 0.0693 |
| Our DFT code | r2scan+rvv10 (spin) | 500 | Sr3V5F26 | 13.447 | 50 | −46328.81185 | 4.3908 4.8977 | 0.069 | 0.0714 |
| Our DFT code | r2scan+rvv10 (spin) | 500 | Sr3V5F26 | 13.718 | 50 | −46328.79257 | 4.1737 4.6767 | −0.644 | 0.0752 |
